# A search for the first reaction for F1-79: BaSrV3PbO9

Its self-consistent runs, the preliminary ones and those for corrections included. Energies and band edges depend on the cutoff and k-points, and different programs and functionals share no zero
| Program | Functional | Cutoff (eV) | Cell | Å³/atom | k-points | Energy (eV) | Pressure (GPa) | Largest force (eV/Å) |
| --- | --- | --- | --- | --- | --- | --- | --- | --- |
| VASP | r2scan+rvv10 (spin) | 500 | V6O10 | 10.182 | 12 | −196.06986 |  | 0.2201 |
| VASP | r2scan+rvv10 (spin) | 600 | V6O10 | 10.033 | 21 | −196.24395 | 0.038 | 0.0096 |
| VASP | r2scan+rvv10 | 500 | V6O10 | 10.033 | 31 | −192.45353 |  | 0.8289 |
| VASP | r2scan+rvv10 (spin) | 500 | V6O10 | 10.033 | 31 | −196.14934 |  | 0.0193 |
| VASP | r2scan+rvv10 (spin) | 500 | V6O10 | 10.033 | 31 | −195.53277 |  | 0.4545 |
| VASP | r2scan+rvv10 (spin) | 500 | V6O10 | 10.033 | 31 | −195.33160 |  | 0.2620 |
| VASP | r2scan+rvv10 (spin) | 500 | V6O10 | 10.033 | 31 | −195.69937 |  | 0.7804 |
| VASP | r2scan+rvv10 (spin) | 500 | V12O20 | 10.033 | 31 | −391.61152 |  | 0.6937 |
| VASP | r2scan+rvv10 (spin) | 500 | V6O10 | 10.033 | 39 | −196.15126 |  | 0.0224 |
| VASP | r2scan+rvv10 (spin) | 500 | V12O20 | 10.033 | 18 | −391.33540 |  | 0.1558 |
| VASP | r2scan+rvv10 (spin) | 600 | V12O20 | 10.060 | 10 | −392.02481 | −0.016 | 0.0286 |
| VASP | r2scan+rvv10 (spin) | 600 | V12O20 | 10.060 | 82 | −392.02475 | 0.001 | 0.0291 |
| VASP | r2scan+rvv10 (spin) | 600 | V6O10 | 10.033 | 93 | −196.24256 | 0.086 | 0.0223 |
| VASP | r2scan+rvv10 (spin) | 500 | Ba3V2O8 | 15.917 | 5 | −201.36574 |  | 0.3913 |
| VASP | r2scan+rvv10 | 600 | Ba3V2O8 | 15.649 | 5 | −201.43694 | −0.060 | 0.0127 |
| VASP | r2scan+rvv10 | 600 | Ba3V2O8 | 15.649 | 16 | −201.43717 | −0.049 | 0.0136 |
| VASP | r2scan+rvv10 (spin) | 500 | V2Pb3O8 | 15.225 | 12 | −271.84943 |  | 0.3354 |
| VASP | r2scan+rvv10 | 600 | V2Pb3O8 | 14.786 | 8 | −271.92970 | −0.034 | 0.0064 |
| VASP | r2scan+rvv10 | 600 | V2Pb3O8 | 14.786 | 37 | −271.92778 | −0.035 | 0.0072 |
| VASP | r2scan+rvv10 (spin) | 500 | Sr3V2O8 | 14.148 | 7 | −177.67875 |  | 0.4147 |
| VASP | r2scan+rvv10 | 600 | Sr3V2O8 | 13.859 | 5 | −177.75189 | −0.028 | 0.0281 |
| VASP | r2scan+rvv10 | 600 | Sr3V2O8 | 13.859 | 20 | −177.75164 | −0.051 | 0.0297 |
| VASP | r2scan+rvv10 (spin) | 500 | O22V12Ba2 | 10.748 | 8 | −473.56283 |  | 0.3233 |
| VASP | r2scan+rvv10 (spin) | 600 | O22V12Ba2 | 10.634 | 8 | −473.81120 | −0.112 | 0.0320 |
| VASP | r2scan+rvv10 | 500 | O22V12Ba2 | 10.634 | 10 | −466.65548 |  | 1.3145 |
| VASP | r2scan+rvv10 (spin) | 500 | O22V12Ba2 | 10.634 | 10 | −473.61822 |  | 0.0394 |
| VASP | r2scan+rvv10 (spin) | 500 | O22V12Ba2 | 10.634 | 10 | −472.14618 |  | 0.5922 |
| VASP | r2scan+rvv10 (spin) | 500 | O22V12Ba2 | 10.634 | 10 | −473.13135 |  | 0.3203 |
| VASP | r2scan+rvv10 (spin) | 500 | O22V12Ba2 | 10.634 | 10 | −471.90135 |  | 0.4005 |
| VASP | r2scan+rvv10 (spin) | 500 | O22V12Ba2 | 10.634 | 10 | −473.27212 |  | 0.6975 |
| VASP | r2scan+rvv10 (spin) | 500 | O22V12Ba2 | 10.634 | 18 | −473.22881 |  | 0.5338 |
| VASP | r2scan+rvv10 (spin) | 600 | O22V12Ba2 | 10.634 | 16 | −473.80839 | −0.024 | 0.0440 |
| VASP | r2scan+rvv10 (spin) | 500 | V4Pb6O16 | 15.502 | 8 | −543.63803 |  | 0.3884 |
| VASP | r2scan+rvv10 | 600 | V4Pb6O16 | 15.112 | 6 | −543.79064 | −0.013 | 0.0217 |
| VASP | r2scan+rvv10 | 600 | V4Pb6O16 | 15.112 | 22 | −543.79051 | −0.052 | 0.0232 |
| VASP | r2scan+rvv10 (spin) | 500 | Sr1V1O3 | 11.276 | 10 | −68.23740 |  | 0.0000 |
| VASP | r2scan+rvv10 (spin) | 600 | Sr1V1O3 | 11.243 | 14 | −68.24264 | −0.037 | 0.0000 |
| VASP | r2scan+rvv10 | 500 | Sr1V1O3 | 11.243 | 19 | −68.16567 |  | 0.0000 |
| VASP | r2scan+rvv10 (spin) | 500 | Sr1V1O3 | 11.243 | 19 | −68.22754 |  | 0.0000 |
| VASP | r2scan+rvv10 (spin) | 500 | Sr2V2O6 | 11.243 | 11 | −136.33177 |  | 0.0000 |
| VASP | r2scan+rvv10 (spin) | 500 | Sr2V2O6 | 11.243 | 24 | −136.42579 |  | 0.0000 |
| VASP | r2scan+rvv10 (spin) | 600 | Sr1V1O3 | 11.243 | 44 | −68.24290 | −0.013 | 0.0000 |
| VASP | r2scan+rvv10 (spin) | 500 | Ba6V8Pb2O28 | 16.787 | 5 | −689.26571 |  | 0.5474 |
| VASP | r2scan+rvv10 | 600 | Ba6V8Pb2O28 | 15.730 | 5 | −689.97032 | −0.018 | 0.0164 |
| VASP | r2scan+rvv10 | 600 | Ba6V8Pb2O28 | 15.730 | 18 | −689.96940 | −0.032 | 0.0159 |
| VASP | r2scan+rvv10 (spin) | 500 | Ba8V8O28 | 16.836 | 5 | −642.25618 |  | 0.5718 |
| VASP | r2scan+rvv10 | 600 | Ba8V8O28 | 15.979 | 5 | −642.77324 | 0.018 | 0.0155 |
| VASP | r2scan+rvv10 | 600 | Ba8V8O28 | 15.979 | 18 | −642.77286 | 0.002 | 0.0138 |
| VASP | r2scan+rvv10 (spin) | 500 | Sr8V8O28 | 14.897 | 6 | −579.30892 |  | 0.5334 |
| VASP | r2scan+rvv10 | 600 | Sr8V8O28 | 14.236 | 5 | −579.74886 | −0.016 | 0.0203 |
| VASP | r2scan+rvv10 | 600 | Sr8V8O28 | 14.236 | 19 | −579.75061 | 0.013 | 0.0195 |
| VASP | r2scan+rvv10 (spin) | 500 | V8Pb8O28 | 15.303 | 6 | −830.08111 |  | 0.4393 |
| VASP | r2scan+rvv10 | 600 | V8Pb8O28 | 14.613 | 4 | −830.54985 | −0.020 | 0.0261 |
| VASP | r2scan+rvv10 | 600 | V8Pb8O28 | 14.613 | 14 | −830.54982 | −0.012 | 0.0266 |
| VASP | r2scan+rvv10 (spin) | 500 | Sr2V4O10 | 13.402 | 10 | −207.16008 |  | 0.5706 |
| VASP | r2scan+rvv10 (spin) | 600 | Sr2V4O10 | 13.048 | 8 | −207.26617 | −0.047 | 0.0215 |
| VASP | r2scan+rvv10 | 500 | Sr2V4O10 | 13.048 | 10 | −205.44477 |  | 1.2901 |
| VASP | r2scan+rvv10 (spin) | 500 | Sr2V4O10 | 13.048 | 10 | −207.20461 |  | 0.0231 |
| VASP | r2scan+rvv10 (spin) | 500 | Sr2V4O10 | 13.048 | 10 | −207.14366 |  | 0.0939 |
| VASP | r2scan+rvv10 (spin) | 500 | Sr2V4O10 | 13.048 | 10 | −207.28656 |  | 0.2092 |
| VASP | r2scan+rvv10 (spin) | 500 | Sr4V8O20 | 13.048 | 7 | −414.36300 |  | 0.1287 |
| VASP | r2scan+rvv10 (spin) | 500 | Sr4V8O20 | 13.048 | 8 | −414.57230 |  | 0.2099 |
| VASP | r2scan+rvv10 (spin) | 500 | Sr2V4O10 | 13.048 | 12 | −207.20474 |  | 0.0224 |
| VASP | r2scan+rvv10 (spin) | 600 | Sr2V4O10 | 12.957 | 8 | −207.35867 | 0.093 | 0.0294 |
| VASP | r2scan+rvv10 (spin) | 500 | Ba2Sr1V2O8 | 15.327 | 5 | −193.35268 |  | 0.4214 |
| VASP | r2scan+rvv10 | 600 | Ba2Sr1V2O8 | 15.025 | 5 | −193.42407 | 0.013 | 0.0126 |
| VASP | r2scan+rvv10 | 600 | Ba2Sr1V2O8 | 15.025 | 20 | −193.42458 | −0.015 | 0.0125 |
